# Thermoelectric transport: RbMg2Tl4HgI10, polymorph S253

The nominal charges in RbMg2Tl4HgI10 are Rb +1, Mg +2, Tl +1, Hg +1 and I -1.

Seebeck coefficient from the bands alone at 300 K, by net doping, for S253 with a gap of 3.52 eV, in μV/K (VASP, r²SCAN without spin–orbit coupling; BoltzTraP2; ± is the largest change with a tenth of the k-points left out)
| State | Carriers | 10¹⁸ per cm³ | 10¹⁹ | 10²⁰ | 10¹⁹, with the rate following the density of states |
| --- | --- | --- | --- | --- | --- |
| S253 | holes (too heavy for band transport) | +574 | +376 ± 1 | +181 | +326 |
| S253 | electrons | −575 | −377 ± 1 | −179 | −364 |

No power factor or zT
Neither is given for holes and electrons, since their scattering wasn't calculated.
